# A pull to the peak of the stress for S1: ZnSb12O19

Its self-consistent runs, the preliminary ones and those for corrections included. Energies and band edges depend on the program, functional, cutoff and k-points. A gap that is reported also takes in k-points off these meshes
| Program | Functional | Cutoff (eV) | Cell | Å³/atom | k-points | Energy (eV) | Band edges on its mesh (eV) | Pressure (GPa) | Largest force (eV/Å) |
| --- | --- | --- | --- | --- | --- | --- | --- | --- | --- |
| Our DFT code | r2scan+rvv10 | 500 | Zn2Sb24O38 | 16.768 | 7 | −184165.93376 | 7.0127 9.9368 | −0.000 | 0.0044 |
| Our DFT code | r2scan+rvv10 | 500 | Zn2Sb24O38 | 16.768 | 23 | −184165.93378 | 7.0170 9.9386 | −0.000 | 0.0043 |
| Our DFT code | r2scan+rvv10 | 500 | Zn2Sb24O38 | 16.841 | 10 | −184165.91338 | 6.9467 9.8853 | −0.130 | 0.0016 |
| Our DFT code | r2scan+rvv10 | 500 | Zn2Sb24O38 | 17.010 | 10 | −184165.89592 | 6.8109 9.7709 | −0.455 | 0.0010 |
| Our DFT code | r2scan+rvv10 | 500 | Zn2Sb24O38 | 17.010 | 10 | −184165.90289 | 6.8072 9.7699 | −0.353 | 0.0012 |
| Our DFT code | r2scan+rvv10 | 500 | Zn2Sb24O38 | 16.841 | 10 | −184165.89991 | 6.9515 9.8856 | −0.074 | 0.0009 |
| Our DFT code | r2scan+rvv10 | 500 | Zn2Sb24O38 | 16.841 | 10 | −184165.89390 | 6.9410 9.8936 | −0.154 | 0.0011 |
| Our DFT code | r2scan+rvv10 | 500 | Zn2Sb24O38 | 16.841 | 10 | −184165.90273 | 6.9444 9.8770 | −0.135 | 0.0018 |
| Our DFT code | r2scan+rvv10 | 500 | Zn2Sb24O38 | 16.885 | 10 | −184165.91467 | 6.9121 9.8536 | −0.190 | 0.0015 |
| Our DFT code | r2scan+rvv10 | 500 | Zn2Sb24O38 | 17.227 | 10 | −184165.66046 | 6.6519 9.6120 | −0.609 | 0.0012 |
| Our DFT code | r2scan+rvv10 | 500 | Zn2Sb24O38 | 17.249 | 10 | −184165.66078 | 6.6349 9.5987 | −0.635 | 0.0015 |
| Our DFT code | r2scan+rvv10 | 500 | Zn2Sb24O38 | 17.721 | 10 | −184165.00500 | 6.3549 9.2854 | −0.966 | 0.0006 |
| Our DFT code | r2scan+rvv10 | 500 | Zn2Sb24O38 | 17.735 | 10 | −184165.00570 | 6.3441 9.2791 | −0.979 | 0.0017 |
| Our DFT code | r2scan+rvv10 | 500 | Zn2Sb24O38 | 18.209 | 10 | −184164.17535 | 6.1108 9.0102 | −1.251 | 0.0011 |
| Our DFT code | r2scan+rvv10 | 500 | Zn2Sb24O38 | 18.130 | 10 | −184164.17926 | 6.1727 9.0630 | −1.142 | 0.0021 |
| Our DFT code | r2scan+rvv10 | 500 | Zn2Sb24O38 | 18.507 | 10 | −184163.23466 | 6.0121 8.8546 | −1.299 | 0.0113 |
| Our DFT code | r2scan+rvv10 | 500 | Zn2Sb24O38 | 18.522 | 10 | −184163.23658 | 6.0070 8.8528 | −1.307 | 0.0063 |
| Our DFT code | r2scan+rvv10 | 500 | Zn2Sb24O38 | 18.896 | 10 | −184162.57964 | 5.8335 8.7153 | −0.873 | 0.0077 |
| Our DFT code | r2scan+rvv10 | 500 | Zn2Sb24O38 | 18.936 | 10 | −184162.65002 | 5.8271 8.6652 | −0.952 | 0.0105 |
| Our DFT code | r2scan+rvv10 | 500 | Zn2Sb24O38 | 18.965 | 10 | −184162.65882 | 5.7999 8.6297 | −0.998 | 0.0054 |
| Our DFT code | r2scan+rvv10 | 500 | Zn2Sb24O38 | 18.977 | 10 | −184162.65935 | 5.7933 8.6225 | −1.005 | 0.0081 |
| Our DFT code | r2scan+rvv10 | 500 | Zn2Sb24O38 | 18.991 | 10 | −184162.65948 | 5.7821 8.6137 | −1.013 | 0.0085 |
| Our DFT code | r2scan+rvv10 | 500 | Zn2Sb24O38 | 18.328 | 10 | −184163.72430 | 6.0858 8.9532 | −1.239 | 0.0040 |
| Our DFT code | r2scan+rvv10 | 500 | Zn2Sb24O38 | 18.711 | 10 | −184162.75531 | 5.9870 8.7422 | −1.251 | 0.0090 |
| Our DFT code | r2scan+rvv10 | 500 | Zn2Sb24O38 | 18.739 | 10 | −184162.76790 | 5.9696 8.7377 | −1.275 | 0.0040 |
| Our DFT code | r2scan+rvv10 | 500 | Zn2Sb24O38 | 18.425 | 10 | −184163.48447 | 6.0451 8.9009 | −1.280 | 0.0068 |
